# A search under pressure: BaCaPb4Br2O5

DFT here is VASP in r²SCAN+rVV10.

S3 at 5 GPa, as DFT relaxed it:
P21/m; a 5.756, b 13.802, c 6.580, α 90.0, β 92.0, γ 90.0
Ba 2e 0.764 0.250 0.969
Ca 2e 0.304 0.250 0.369
Pb 4f 0.769 0.102 0.453
Pb 4f 0.252 0.029 0.131
Br 4f 0.251 0.126 0.740
O 4f 0.027 0.143 0.234
O 2e 0.697 0.250 0.557
O 4f 0.517 0.135 0.203
Ba has 9 Br/O at 2.66–3.69 Å; Ca has 7 Br/O at 2.30–3.01 Å; Pb has 3 Br/O at 2.15–2.90 Å.

VASP's OSZICAR for S3 at 5 GPa, and the stress from its OUTCAR, to which the script adds a correction for the finite basis (the Pulay stress):
       N       E                     dE             d eps       ncg     rms          rms(c)
DAV:   1    -0.679520804509E+03   -0.67952E+03   -0.50358E+00  8984   0.162E+01    0.203E+00
DAV:   2    -0.679498711162E+03    0.22093E-01   -0.59630E-01 11032   0.540E+00    0.110E+00
DAV:   3    -0.679495582067E+03    0.31291E-02   -0.89892E-02 10984   0.182E+00    0.831E-01
DAV:   4    -0.679496948743E+03   -0.13667E-02   -0.19202E-02 11152   0.119E+00    0.379E-01
DAV:   5    -0.679496215537E+03    0.73321E-03   -0.10691E-02 10248   0.474E-01    0.167E-01
DAV:   6    -0.679495837931E+03    0.37761E-03   -0.38502E-03 11872   0.375E-01    0.664E-02
DAV:   7    -0.679495895755E+03   -0.57824E-04   -0.86368E-04  9648   0.132E-01    0.304E-02
DAV:   8    -0.679495885554E+03    0.10201E-04   -0.40020E-05  7352   0.531E-02    0.146E-02
DAV:   9    -0.679495884683E+03    0.87069E-06   -0.34350E-05  6704   0.310E-02
   1 F= -.67949588E+03 E0= -.67949588E+03  d E =-.187963E-31
  in kB      49.06702    46.39003    48.14641     0.00000     0.00000     0.03308
  external pressure =       47.87 kB  Pullay stress =        0.00 kB

P1 at 5 GPa, as DFT relaxed it:
P1; a 5.881, b 5.885, c 8.894, α 89.8, β 77.8, γ 60.7
Ba 0.877 0.274 0.380
Ca 0.167 0.651 0.539
Pb 0.271 0.545 0.180
Pb 0.677 0.326 0.808
Pb 0.435 0.990 0.626
Pb 0.619 0.918 0.201
Br 0.154 0.044 0.009
Br 0.933 0.626 0.843
O 0.354 0.260 0.384
O 0.890 0.769 0.368
O 0.428 0.709 0.320
O 0.029 0.072 0.622
O 0.533 0.576 0.624
Ba has 7 Br/O at 2.56–3.31 Å; Ca has 6 Br/O at 2.26–2.80 Å; Pb has 2 to 4 Br/O at 2.17–3.14 Å.

VASP's OSZICAR for P1 at 5 GPa, and the stress from its OUTCAR, to which the script adds a correction for the finite basis (the Pulay stress):
       N       E                     dE             d eps       ncg     rms          rms(c)
DAV:   1    -0.339451389256E+03   -0.33945E+03   -0.24520E+00  8888   0.160E+01    0.143E+00
DAV:   2    -0.339436447288E+03    0.14942E-01   -0.26078E-01 10504   0.551E+00    0.768E-01
DAV:   3    -0.339436325419E+03    0.12187E-03   -0.48496E-02 10320   0.203E+00    0.581E-01
DAV:   4    -0.339437153426E+03   -0.82801E-03   -0.84534E-03 11112   0.116E+00    0.232E-01
DAV:   5    -0.339436737032E+03    0.41639E-03   -0.37438E-03 10256   0.486E-01    0.788E-02
DAV:   6    -0.339436725927E+03    0.11105E-04   -0.12295E-03 11000   0.271E-01    0.508E-02
DAV:   7    -0.339436729505E+03   -0.35780E-05   -0.13256E-04 10032   0.102E-01    0.148E-02
DAV:   8    -0.339436728008E+03    0.14972E-05   -0.13523E-05  6840   0.422E-02
   1 F= -.33943673E+03 E0= -.33943673E+03  d E =-.563917E-25
  in kB      49.32356    49.26614    48.98562    -0.01150    -0.07189     0.19471
  external pressure =       49.19 kB  Pullay stress =        0.00 kB

P2 at 5 GPa, as DFT relaxed it:
P1; a 5.876, b 9.018, c 10.361, α 75.1, β 89.8, γ 84.1
Ba 0.707 0.602 0.564
Ba 0.213 0.611 0.063
Ca 0.749 0.464 0.918
Ca 0.196 0.448 0.422
Pb 0.668 0.828 0.850
Pb 0.862 0.173 0.658
Pb 0.234 0.399 0.794
Pb 0.184 0.804 0.675
Pb 0.211 0.806 0.354
Pb 0.195 0.185 0.172
Pb 0.705 0.394 0.269
Pb 0.683 0.799 0.185
Br 0.148 0.971 0.953
Br 0.366 0.170 0.607
Br 0.741 0.971 0.430
Br 0.620 0.170 0.031
O 0.950 0.663 0.799
O 0.200 0.627 0.550
O 0.460 0.648 0.801
O 0.845 0.362 0.475
O 0.873 0.368 0.747
O 0.495 0.612 0.320
O 0.695 0.646 0.045
O 0.995 0.659 0.281
O 0.101 0.377 0.001
O 0.338 0.353 0.259
Ba has 5 or 8 Br/O at 2.50–3.29 Å; Ca has 6 Br/O at 2.20–2.83 Å; Pb has 3 or 4 Br/O at 2.16–3.29 Å.

VASP's OSZICAR for P2 at 5 GPa, and the stress from its OUTCAR, to which the script adds a correction for the finite basis (the Pulay stress):
       N       E                     dE             d eps       ncg     rms          rms(c)
DAV:   1    -0.678909796424E+03   -0.67891E+03   -0.49771E+00  8728   0.161E+01    0.207E+00
DAV:   2    -0.678875380911E+03    0.34416E-01   -0.56272E-01 10456   0.598E+00    0.109E+00
DAV:   3    -0.678870791825E+03    0.45891E-02   -0.10469E-01 10264   0.208E+00    0.851E-01
DAV:   4    -0.678871852822E+03   -0.10610E-02   -0.20051E-02 10600   0.131E+00    0.414E-01
DAV:   5    -0.678870841991E+03    0.10108E-02   -0.11061E-02  9648   0.499E-01    0.156E-01
DAV:   6    -0.678870565245E+03    0.27675E-03   -0.34190E-03 11016   0.355E-01    0.703E-02
DAV:   7    -0.678870612451E+03   -0.47207E-04   -0.77582E-04  9456   0.127E-01    0.370E-02
DAV:   8    -0.678870596739E+03    0.15712E-04   -0.45103E-05  6904   0.712E-02    0.150E-02
DAV:   9    -0.678870597569E+03   -0.82922E-06   -0.47140E-05  7352   0.381E-02
   1 F= -.67887060E+03 E0= -.67887060E+03  d E =-.288388E-11
  in kB      49.14965    49.36039    49.35860    -0.18619     0.04478     0.09876
  external pressure =       49.29 kB  Pullay stress =        0.00 kB

PbO at 5 GPa, as DFT relaxed it:
Pbcm; a 5.597, b 5.235, c 4.677, α 90.0, β 90.0, γ 90.0
Pb 4d 0.245 0.500 0.250
O 4d 0.855 0.417 0.250
Pb has 4 O at 2.22–2.44 Å.

VASP's OSZICAR for PbO at 5 GPa, and the stress from its OUTCAR, to which the script adds a correction for the finite basis (the Pulay stress):
       N       E                     dE             d eps       ncg     rms          rms(c)
DAV:   1    -0.255188079932E+03   -0.25519E+03   -0.17862E+00  4824   0.183E+01    0.110E+00
DAV:   2    -0.255187025642E+03    0.10543E-02   -0.15317E-01  5608   0.483E+00    0.477E-01
DAV:   3    -0.255187999792E+03   -0.97415E-03   -0.12007E-02  5208   0.107E+00    0.256E-01
DAV:   4    -0.255188776089E+03   -0.77630E-03   -0.28189E-03  5120   0.502E-01    0.823E-02
DAV:   5    -0.255188844765E+03   -0.68677E-04   -0.41458E-04  5776   0.260E-01    0.353E-02
DAV:   6    -0.255188824294E+03    0.20471E-04   -0.52758E-05  4736   0.117E-01    0.114E-02
DAV:   7    -0.255188825563E+03   -0.12682E-05   -0.10346E-05  3944   0.266E-02
   1 F= -.25518883E+03 E0= -.25518883E+03  d E =-.110226E-32
  in kB      47.34633    47.44656    49.01161     0.00000    -0.00000     0.00000
  external pressure =       47.93 kB  Pullay stress =        0.00 kB

CaO at 5 GPa, as DFT relaxed it:
Fm-3m; a 4.716, b 4.716, c 4.716, α 90.0, β 90.0, γ 90.0
Ca 4a 0.000 0.000 0.000
O 4b 0.500 0.000 0.000
Ca has 6 O at 2.36 Å.

VASP's OSZICAR for CaO at 5 GPa, and the stress from its OUTCAR, to which the script adds a correction for the finite basis (the Pulay stress):
       N       E                     dE             d eps       ncg     rms          rms(c)
DAV:   1    -0.240642379738E+02   -0.24064E+02   -0.12081E+00  2320   0.603E+00    0.142E+00
DAV:   2    -0.240174210822E+02    0.46817E-01   -0.32521E-01  2912   0.294E+00    0.100E+00
DAV:   3    -0.240149637922E+02    0.24573E-02   -0.75603E-03  2640   0.560E-01    0.345E-01
DAV:   4    -0.240145974279E+02    0.36636E-03   -0.11236E-03  2736   0.295E-01    0.754E-02
DAV:   5    -0.240146244725E+02   -0.27045E-04   -0.11652E-04  2816   0.528E-02    0.255E-02
DAV:   6    -0.240146321918E+02   -0.77192E-05   -0.18076E-05  2400   0.383E-02    0.685E-03
DAV:   7    -0.240146318108E+02    0.38093E-06   -0.78564E-07  1808   0.635E-03
   1 F= -.24014632E+02 E0= -.24014632E+02  d E =-.627191E-27
  in kB      48.87396    48.87396    48.87396     0.00000    -0.00000     0.00000
  external pressure =       48.87 kB  Pullay stress =        0.00 kB

BaBr2 at 5 GPa, as DFT relaxed it:
P-62m; a 8.213, b 8.213, c 4.594, α 90.0, β 90.0, γ 120.0
Ba 1a 0.000 0.000 0.000
Ba 2d 0.667 0.333 0.500
Br 3g 0.743 0.743 0.500
Br 3f 0.000 0.591 0.000
Ba has 9 Br at 3.10–3.38 Å.

VASP's OSZICAR for BaBr2 at 5 GPa, and the stress from its OUTCAR, to which the script adds a correction for the finite basis (the Pulay stress):
       N       E                     dE             d eps       ncg     rms          rms(c)
DAV:   1    -0.183019185307E+03   -0.18302E+03   -0.23974E+00  1160   0.861E+00    0.106E+00
DAV:   2    -0.183017094618E+03    0.20907E-02   -0.17279E-01  1576   0.276E+00    0.753E-01
DAV:   3    -0.183006123748E+03    0.10971E-01   -0.94021E-02  1384   0.122E+00    0.245E-01
DAV:   4    -0.183004983805E+03    0.11399E-02   -0.18514E-02  1456   0.662E-01    0.141E-01
DAV:   5    -0.183005315809E+03   -0.33200E-03   -0.53098E-04  1488   0.155E-01    0.763E-02
DAV:   6    -0.183005206749E+03    0.10906E-03   -0.60834E-04  1368   0.988E-02    0.150E-02
DAV:   7    -0.183005219684E+03   -0.12935E-04   -0.80946E-05  1384   0.463E-02    0.137E-02
DAV:   8    -0.183005216508E+03    0.31760E-05   -0.47015E-06   976   0.131E-02    0.333E-03
DAV:   9    -0.183005216049E+03    0.45971E-06   -0.14841E-06   792   0.168E-02
   1 F= -.18300522E+03 E0= -.18300522E+03  d E =-.204135E-18
  in kB      49.76361    49.76361    49.55613     0.00000     0.00000     0.00000
  external pressure =       49.69 kB  Pullay stress =        0.00 kB
